# A search under pressure: BeXe5Cl12

DFT here is VASP in r²SCAN+rVV10.

P1 at 1 GPa, as DFT relaxed it:
P1; a 5.177, b 12.734, c 18.052, α 106.0, β 90.1, γ 96.7
Be 0.607 0.614 0.563
Be 0.107 0.615 0.564
Xe 0.548 0.202 0.774
Xe 0.650 0.008 0.221
Xe 0.051 0.250 0.618
Xe 0.806 0.499 0.326
Xe 0.388 0.744 0.371
Xe 0.968 0.945 0.712
Xe 0.729 0.265 0.116
Xe 0.468 0.949 0.879
Xe 0.229 0.259 0.287
Xe 0.480 0.986 0.556
Cl 0.026 0.692 0.784
Cl 0.667 0.746 0.048
Cl 0.655 0.466 0.936
Cl 0.436 0.515 0.102
Cl 0.209 0.004 0.352
Cl 0.385 0.705 0.643
Cl 0.792 0.265 0.422
Cl 0.491 0.256 0.490
Cl 0.883 0.708 0.523
Cl 0.331 0.734 0.987
Cl 0.475 0.493 0.748
Cl 0.205 0.012 0.089
Cl 0.921 0.992 0.424
Cl 0.879 0.714 0.889
Cl 0.329 0.524 0.485
Cl 0.215 0.460 0.822
Cl 0.914 0.993 0.011
Cl 0.093 0.760 0.164
Cl 0.984 0.484 0.000
Cl 0.226 0.509 0.194
Cl 0.991 0.207 0.905
Cl 0.824 0.743 0.241
Cl 0.286 0.229 0.983
Cl 0.830 0.520 0.604
Be has 4 Cl at 2.02–2.03 Å; Xe has 3 to 8 Cl at 3.20–4.10 Å; Cl–Cl contacts of 1.99–2.02 Å.

VASP's OSZICAR for P1 at 1 GPa, and the stress from its OUTCAR, to which the script adds a correction for the finite basis (the Pulay stress):
       N       E                     dE             d eps       ncg     rms          rms(c)
DAV:   1    -0.393276995054E+03   -0.39328E+03   -0.64668E+00  4216   0.795E+00    0.389E+00
DAV:   2    -0.393253883208E+03    0.23112E-01   -0.21549E-01  4864   0.118E+00    0.239E+00
DAV:   3    -0.393246183226E+03    0.77000E-02   -0.77091E-02  4824   0.739E-01    0.516E-01
DAV:   4    -0.393247966757E+03   -0.17835E-02   -0.20362E-02  4744   0.333E-01    0.241E-01
DAV:   5    -0.393247529741E+03    0.43702E-03   -0.10851E-03  4944   0.832E-02    0.162E-01
DAV:   6    -0.393247367165E+03    0.16258E-03   -0.69668E-04  4760   0.612E-02    0.370E-02
DAV:   7    -0.393247365436E+03    0.17287E-05   -0.16152E-04  4944   0.314E-02    0.287E-02
DAV:   8    -0.393247359602E+03    0.58336E-05   -0.26794E-05  3616   0.149E-02
   1 F= -.39324736E+03 E0= -.39324736E+03  d E =-.185695E-14
  in kB      10.30645     9.88859    10.02668     0.01897    -0.03734     0.20468
  external pressure =       10.07 kB  Pullay stress =        0.00 kB

S1 at 1 GPa, as DFT relaxed it:
P1; a 4.965, b 14.595, c 16.222, α 77.8, β 85.3, γ 88.5
Be 0.791 0.495 0.516
Be 0.290 0.496 0.515
Xe 0.512 0.188 0.619
Xe 0.389 0.067 0.316
Xe 0.611 0.919 0.733
Xe 0.589 0.804 0.421
Xe 0.922 0.688 0.089
Xe 0.919 0.551 0.768
Xe 0.111 0.447 0.258
Xe 0.224 0.336 0.949
Xe 0.457 0.892 0.984
Xe 0.938 0.927 0.185
Cl 0.028 0.599 0.530
Cl 0.567 0.533 0.416
Cl 0.515 0.457 0.615
Cl 0.053 0.391 0.501
Cl 0.138 0.041 0.550
Cl 0.896 0.959 0.504
Cl 0.689 0.523 0.967
Cl 0.455 0.499 0.077
Cl 0.782 0.123 0.997
Cl 0.330 0.677 0.890
Cl 0.708 0.309 0.139
Cl 0.253 0.121 0.861
Cl 0.996 0.051 0.808
Cl 0.972 0.210 0.187
Cl 0.035 0.767 0.849
Cl 0.445 0.108 0.075
Cl 0.011 0.309 0.721
Cl 0.690 0.306 0.804
Cl 0.559 0.291 0.378
Cl 0.879 0.209 0.408
Cl 0.174 0.789 0.618
Cl 0.477 0.702 0.659
Cl 0.439 0.696 0.233
Cl 0.102 0.690 0.311
Be has 4 Cl at 2.01 Å; Xe has 6 to 10 Cl at 3.22–4.15 Å; Cl–Cl contacts of 1.99–2.01 Å.

VASP's OSZICAR for S1 at 1 GPa, and the stress from its OUTCAR, to which the script adds a correction for the finite basis (the Pulay stress):
       N       E                     dE             d eps       ncg     rms          rms(c)
DAV:   1    -0.393244475481E+03   -0.39324E+03   -0.64619E+00  4280   0.791E+00    0.391E+00
DAV:   2    -0.393217768759E+03    0.26707E-01   -0.19386E-01  4976   0.108E+00    0.239E+00
DAV:   3    -0.393213042831E+03    0.47259E-02   -0.70567E-02  4664   0.630E-01    0.488E-01
DAV:   4    -0.393213541650E+03   -0.49882E-03   -0.93893E-03  4848   0.249E-01    0.186E-01
DAV:   5    -0.393213242211E+03    0.29944E-03   -0.13185E-03  4752   0.886E-02    0.112E-01
DAV:   6    -0.393213160401E+03    0.81810E-04   -0.35097E-04  4824   0.557E-02    0.277E-02
DAV:   7    -0.393213159888E+03    0.51246E-06   -0.16866E-04  4552   0.304E-02    0.201E-02
DAV:   8    -0.393213148912E+03    0.10976E-04   -0.27811E-05  3816   0.154E-02    0.117E-02
DAV:   9    -0.393213140524E+03    0.83877E-05   -0.77700E-06  3224   0.164E-02
   1 F= -.39321314E+03 E0= -.39321314E+03  d E =-.614063E-11
  in kB       9.64202     9.57864     9.72436    -0.00694     0.02463    -0.01005
  external pressure =        9.65 kB  Pullay stress =        0.00 kB

S3 at 1 GPa, as DFT relaxed it:
P-1; a 4.986, b 14.631, c 16.141, α 77.9, β 84.3, γ 86.4
Be 2i 0.250 0.500 0.500
Xe 2i 0.984 0.186 0.595
Xe 2i 0.938 0.081 0.283
Xe 2i 0.331 0.674 0.071
Xe 2i 0.400 0.547 0.753
Xe 2i 0.819 0.887 0.986
Cl 2i 0.475 0.603 0.516
Cl 2i 0.025 0.540 0.401
Cl 2i 0.625 0.037 0.524
Cl 2i 0.118 0.511 0.945
Cl 2i 0.240 0.888 0.167
Cl 2i 0.780 0.679 0.875
Cl 2i 0.454 0.054 0.795
Cl 2i 0.518 0.229 0.166
Cl 2i 0.471 0.303 0.703
Cl 2i 0.146 0.304 0.786
Cl 2i 0.061 0.297 0.359
Cl 2i 0.384 0.214 0.390
Be has 4 Cl at 2.01 Å; Xe has 8 to 10 Cl at 3.19–4.38 Å; Cl–Cl contacts of 1.99–2.01 Å.

VASP's OSZICAR for S3 at 1 GPa, and the stress from its OUTCAR, to which the script adds a correction for the finite basis (the Pulay stress):
       N       E                     dE             d eps       ncg     rms          rms(c)
DAV:   1    -0.393231394679E+03   -0.39323E+03   -0.64593E+00  4280   0.790E+00    0.392E+00
DAV:   2    -0.393204770914E+03    0.26624E-01   -0.18292E-01  4984   0.104E+00    0.238E+00
DAV:   3    -0.393200986814E+03    0.37841E-02   -0.69507E-02  4736   0.605E-01    0.458E-01
DAV:   4    -0.393201249309E+03   -0.26250E-03   -0.72028E-03  4752   0.223E-01    0.176E-01
DAV:   5    -0.393200981932E+03    0.26738E-03   -0.12678E-03  4888   0.861E-02    0.106E-01
DAV:   6    -0.393200925934E+03    0.55998E-04   -0.31392E-04  4864   0.529E-02    0.256E-02
DAV:   7    -0.393200925041E+03    0.89263E-06   -0.15001E-04  4440   0.286E-02    0.185E-02
DAV:   8    -0.393200914645E+03    0.10396E-04   -0.27177E-05  3704   0.141E-02
   1 F= -.39320091E+03 E0= -.39320091E+03  d E =-.111950E-18
  in kB       9.81862     9.74703     9.62467     0.09768    -0.00299    -0.10371
  external pressure =        9.73 kB  Pullay stress =        0.00 kB

Xe at 1 GPa, as DFT relaxed it:
Fm-3m; a 5.839, b 5.839, c 5.839, α 90.0, β 90.0, γ 90.0
Xe 4a 0.000 0.000 0.000
Xe has 12 neighbours at 4.13 Å.

VASP's OSZICAR for Xe at 1 GPa, and the stress from its OUTCAR, to which the script adds a correction for the finite basis (the Pulay stress):
       N       E                     dE             d eps       ncg     rms          rms(c)
DAV:   1    -0.234035159614E+02   -0.23404E+02   -0.14137E-01  3040   0.951E-01    0.445E-01
DAV:   2    -0.234031029622E+02    0.41300E-03   -0.26456E-03  4352   0.135E-01    0.268E-01
DAV:   3    -0.234030479505E+02    0.55012E-04   -0.11402E-03  3680   0.580E-02    0.218E-02
DAV:   4    -0.234030489938E+02   -0.10433E-05   -0.52288E-05  3760   0.159E-02    0.215E-02
DAV:   5    -0.234030509766E+02   -0.19829E-05   -0.39513E-06  3680   0.570E-03    0.117E-03
DAV:   6    -0.234030507728E+02    0.20383E-06   -0.65054E-08  4160   0.891E-04
   1 F= -.23403051E+02 E0= -.23403051E+02  d E =-.967144E-14
  in kB       9.83012     9.83012     9.83012     0.00000     0.00000     0.00000
  external pressure =        9.83 kB  Pullay stress =        0.00 kB

Cl at 1 GPa, as DFT relaxed it:
Cmce; a 6.047, b 3.944, c 8.018, α 90.0, β 90.0, γ 90.0
Cl 8f 0.500 0.871 0.608
Cl–Cl contacts of 2.01 Å.

VASP's OSZICAR for Cl at 1 GPa, and the stress from its OUTCAR, to which the script adds a correction for the finite basis (the Pulay stress):
       N       E                     dE             d eps       ncg     rms          rms(c)
DAV:   1    -0.237054470655E+02   -0.23705E+02   -0.68946E-01  6064   0.507E+00    0.146E+00
DAV:   2    -0.237033042249E+02    0.21428E-02   -0.18343E-02  8072   0.638E-01    0.876E-01
DAV:   3    -0.237031187311E+02    0.18549E-03   -0.36279E-03  7112   0.287E-01    0.772E-02
DAV:   4    -0.237031108788E+02    0.78522E-05   -0.30459E-04  7464   0.798E-02    0.331E-02
DAV:   5    -0.237031082156E+02    0.26632E-05   -0.30850E-05  7704   0.242E-02    0.226E-02
DAV:   6    -0.237031095794E+02   -0.13638E-05   -0.28964E-06  7424   0.108E-02    0.793E-03
DAV:   7    -0.237031103293E+02   -0.74982E-06   -0.84272E-07  4792   0.415E-03
   1 F= -.23703110E+02 E0= -.23703110E+02  d E =-.261906E-12
  in kB       9.66780     9.83233    10.10696     0.00000     0.00000     0.00000
  external pressure =        9.87 kB  Pullay stress =        0.00 kB

BeCl2 at 1 GPa, as DFT relaxed it:
I41/acd (origin choice 1); a 10.141, b 10.141, c 18.199, α 90.0, β 90.0, γ 90.0
Be 32g 0.625 0.101 0.187
Cl 16e 0.710 0.750 0.375
Cl 16d 0.000 0.500 0.379
Cl 32g 0.731 0.523 0.499
Be has 4 Cl at 2.02–2.03 Å.

VASP's OSZICAR for BeCl2 at 1 GPa, and the stress from its OUTCAR, to which the script adds a correction for the finite basis (the Pulay stress):
       N       E                     dE             d eps       ncg     rms          rms(c)
DAV:   1    -0.334168666382E+03   -0.33417E+03   -0.82360E+00  2392   0.846E+00    0.487E+00
DAV:   2    -0.334160378329E+03    0.82881E-02   -0.13425E-01  2840   0.921E-01    0.263E+00
DAV:   3    -0.334155338484E+03    0.50398E-02   -0.43131E-02  2632   0.493E-01    0.618E-01
DAV:   4    -0.334156496061E+03   -0.11576E-02   -0.34250E-03  2880   0.147E-01    0.124E-01
DAV:   5    -0.334156375534E+03    0.12053E-03   -0.53226E-04  2760   0.483E-02    0.550E-02
DAV:   6    -0.334156386860E+03   -0.11326E-04   -0.71128E-05  2768   0.186E-02
   1 F= -.33415639E+03 E0= -.33415639E+03  d E =-.180070E-22
  in kB       9.61247     9.61247     9.95342     0.00000     0.00000    -0.00000
  external pressure =        9.73 kB  Pullay stress =        0.00 kB
